# More states and competing phases in DFT: Lu2Cr3I12F3

DFT here is VASP in r²SCAN+rVV10.

Lu2I3F3, as DFT relaxed it:
C2/m; a 14.680, b 4.267, c 15.761, α 90.0, β 100.7, γ 90.0
Lu 2b 0.000 0.500 0.000
Lu 4i 0.528 0.000 0.238
Lu 2d 0.000 0.500 0.500
I 4i 0.869 0.500 0.330
I 4i 0.677 0.000 0.130
I 4i 0.841 0.500 0.593
F 4i 0.941 0.500 0.114
F 4i 0.525 0.500 0.234
F 2a 0.000 0.000 0.000
F 2c 0.000 0.000 0.500
Lu has 6 I/F at 2.12–3.01 Å.

The relaxation of Lu2I3F3 on the coarser k-mesh, printed by the script:
step   energy/eV  volume/Å³  force/(eV/Å)  pressure/GPa  cycles
   1  -358.53257     481.66        0.2334         0.756      14
   2  -358.53314    491.324        0.2266         0.466      16
   3  -358.55946    485.597        0.0176        -0.045      19
   4   -358.5603    485.448        0.0104         0.095      15
   5  -358.55669    489.881        0.0322         -0.06      16
   6  -358.55999    487.376        0.0058        -0.071      17
   7  -358.56025     486.82        0.0062        -0.091      17
   8  -358.55826    480.898        0.0383         0.056      16
   9  -358.56056     484.93        0.0077        -0.016      16

VASP's OSZICAR for Lu2I3F3, on the final 6×3×2 k-mesh:
       N       E                     dE             d eps       ncg     rms          rms(c)
DAV:   1    -0.358523640600E+03   -0.35852E+03   -0.32103E+00  4688   0.158E+01    0.250E+00
DAV:   2    -0.358550693041E+03   -0.27052E-01   -0.55514E-01  6376   0.111E+01    0.193E+00
DAV:   3    -0.358565453591E+03   -0.14761E-01   -0.18832E-01  6456   0.388E+00    0.862E-01
DAV:   4    -0.358569998176E+03   -0.45446E-02   -0.48569E-02  5784   0.304E+00    0.262E-01
DAV:   5    -0.358571619039E+03   -0.16209E-02   -0.17571E-02  5904   0.148E+00    0.147E-01
DAV:   6    -0.358572592713E+03   -0.97367E-03   -0.78281E-03  6208   0.792E-01    0.110E-01
DAV:   7    -0.358573001101E+03   -0.40839E-03   -0.26365E-03  6024   0.790E-01    0.435E-02
DAV:   8    -0.358573333498E+03   -0.33240E-03   -0.18420E-03  6000   0.260E-01    0.176E-02
DAV:   9    -0.358573432147E+03   -0.98649E-04   -0.38937E-04  5816   0.108E-01    0.115E-02
DAV:  10    -0.358573426108E+03    0.60392E-05   -0.43838E-05  3840   0.913E-02    0.613E-03
DAV:  11    -0.358573450938E+03   -0.24830E-04   -0.25749E-05  3936   0.407E-02    0.276E-03
DAV:  12    -0.358573463640E+03   -0.12703E-04   -0.15349E-05  3496   0.176E-02    0.382E-03
DAV:  13    -0.358573464449E+03   -0.80842E-06   -0.11046E-06  2720   0.982E-03
   1 F= -.35857346E+03 E0= -.35857346E+03  d E =-.284147E-33

Lu2CrI6F3, as DFT relaxed it:
P-1; a 7.755, b 9.189, c 11.622, α 72.1, β 89.9, γ 69.4
Lu 2i 0.999 0.503 0.260
Lu 2i 0.001 0.835 0.910
Cr 2i 0.000 0.839 0.419
I 2i 0.278 0.595 0.364
I 2i 0.704 0.436 0.148
I 2i 0.260 0.914 0.521
I 2i 0.721 0.777 0.322
I 2i 0.293 0.904 0.024
I 2i 0.706 0.759 0.805
F 2i 0.000 0.667 0.084
F 2i 0.999 0.994 0.263
F 2i 0.000 0.321 0.427
Lu has 6 I/F at 2.13–2.98 Å; Cr has 6 I/F at 1.93–2.75 Å.

The relaxation of Lu2CrI6F3 on the coarser k-mesh, printed by the script:
step   energy/eV  volume/Å³  force/(eV/Å)  pressure/GPa  cycles
   1  -541.93281    722.247        0.3391         0.624      21
   2  -541.93957    736.755        0.3295         0.262      21
   3  -541.96665    732.516        0.0201        -0.026      21
   4  -541.96688    732.043        0.0039        -0.003      15

VASP's OSZICAR for Lu2CrI6F3, on the final 3×3×2 k-mesh:
       N       E                     dE             d eps       ncg     rms          rms(c)
DAV:   1     0.562484989362E+04    0.56248E+04   -0.77677E+04 10392   0.414E+03
DAV:   2     0.181022197937E+04   -0.38146E+04   -0.33770E+04  7512   0.158E+03
DAV:   3    -0.329645226644E+02   -0.18432E+04   -0.17427E+04  9896   0.668E+02
DAV:   4    -0.529616615700E+03   -0.49665E+03   -0.47273E+03 12036   0.312E+02
DAV:   5    -0.596895148782E+03   -0.67279E+02   -0.65950E+02 11952   0.119E+02
DAV:   6    -0.602684727283E+03   -0.57896E+01   -0.56730E+01 12248   0.362E+01    0.386E+01
DAV:   7    -0.541347611094E+03    0.61337E+02   -0.52071E+01 10752   0.646E+01    0.233E+01
DAV:   8    -0.541785516768E+03   -0.43791E+00   -0.11534E+01 11816   0.244E+01    0.173E+01
DAV:   9    -0.541676461740E+03    0.10906E+00   -0.55793E+00 11464   0.170E+01    0.990E+00
DAV:  10    -0.541928506727E+03   -0.25204E+00   -0.22847E+00 11320   0.827E+00    0.546E+00
DAV:  11    -0.541936775968E+03   -0.82692E-02   -0.94232E-01 10512   0.106E+01    0.160E+00
DAV:  12    -0.541978516873E+03   -0.41741E-01   -0.31928E-01 10472   0.326E+00    0.880E-01
DAV:  13    -0.541980009203E+03   -0.14923E-02   -0.53133E-02 11936   0.154E+00    0.689E-01
DAV:  14    -0.541981683410E+03   -0.16742E-02   -0.25658E-02 10848   0.831E-01    0.470E-01
DAV:  15    -0.541981605426E+03    0.77984E-04   -0.80936E-03 11144   0.824E-01    0.145E-01
DAV:  16    -0.541982264498E+03   -0.65907E-03   -0.75586E-03  9664   0.495E-01    0.134E-01
DAV:  17    -0.541982335995E+03   -0.71496E-04   -0.13415E-03 11328   0.215E-01    0.121E-01
DAV:  18    -0.541982188300E+03    0.14769E-03   -0.26259E-04  8704   0.108E-01    0.843E-02
DAV:  19    -0.541981936336E+03    0.25196E-03   -0.19379E-04  9432   0.188E-01    0.344E-02
DAV:  20    -0.541981901340E+03    0.34996E-04   -0.97932E-05  8608   0.836E-02    0.296E-02
DAV:  21    -0.541981884124E+03    0.17216E-04   -0.20708E-05  5920   0.554E-02    0.199E-02
DAV:  22    -0.541981867572E+03    0.16552E-04   -0.39209E-05  6392   0.740E-02    0.791E-03
DAV:  23    -0.541981871726E+03   -0.41538E-05   -0.15713E-05  5400   0.375E-02
   1 F= -.54198187E+03 E0= -.54198187E+03  d E =-.151769E-33  mag=     6.0000

Lu2Cr2I9F3, as DFT relaxed it:
P1; a 6.724, b 11.791, c 14.512, α 106.9, β 90.5, γ 90.2
Lu 0.501 0.092 0.002
Lu 0.000 0.934 0.000
Lu 0.998 0.550 0.001
Lu 0.497 0.389 0.003
Cr 0.187 0.914 0.497
Cr 0.189 0.582 0.500
Cr 0.688 0.414 0.498
Cr 0.687 0.081 0.496
I 0.837 0.055 0.860
I 0.823 0.703 0.883
I 0.019 0.116 0.609
I 0.017 0.461 0.611
I 0.540 0.286 0.611
I 0.359 0.031 0.382
I 0.360 0.384 0.384
I 0.833 0.207 0.382
I 0.179 0.786 0.115
I 0.165 0.152 0.143
I 0.315 0.486 0.852
I 0.518 0.615 0.614
I 0.515 0.963 0.612
I 0.039 0.790 0.614
I 0.861 0.532 0.385
I 0.858 0.881 0.383
I 0.335 0.707 0.385
I 0.678 0.600 0.149
F 0.785 0.411 0.944
F 0.207 0.454 0.060
F 0.287 0.954 0.941
F 0.392 0.214 0.927
F 0.604 0.269 0.078
F 0.714 0.995 0.060
Lu has 6 I/F at 2.14–3.05 Å; Cr has 6 I at 2.70–2.73 Å.

The relaxation of Lu2Cr2I9F3 on the coarser k-mesh, printed by the script:
step   energy/eV  volume/Å³  force/(eV/Å)  pressure/GPa  cycles
   1  -725.16223   1092.736         0.262          1.07      33
   2  -725.18133   1112.747        0.2812          0.64      26
   3  -725.23193   1111.921        0.0625        -0.144      26
   4  -725.21605   1097.242        0.0842         0.032      26
   5  -725.22453   1100.548        0.0207         0.167      20

VASP's OSZICAR for Lu2Cr2I9F3, on the final 4×2×2 k-mesh:
       N       E                     dE             d eps       ncg     rms          rms(c)
DAV:   1     0.605864519296E+04    0.60586E+04   -0.10967E+05 16176   0.347E+03
DAV:   2     0.178642258766E+04   -0.42722E+04   -0.37746E+04 12168   0.148E+03
DAV:   3    -0.202285022763E+03   -0.19887E+04   -0.18578E+04 17028   0.659E+02
DAV:   4    -0.731135416111E+03   -0.52885E+03   -0.50656E+03 19308   0.310E+02
DAV:   5    -0.800375795392E+03   -0.69240E+02   -0.67476E+02 19464   0.118E+02
DAV:   6    -0.807796233557E+03   -0.74204E+01   -0.72367E+01 19440   0.467E+01    0.419E+01
DAV:   7    -0.724117987401E+03    0.83678E+02   -0.82054E+01 16872   0.720E+01    0.256E+01
DAV:   8    -0.724577241262E+03   -0.45925E+00   -0.20266E+01 18648   0.291E+01    0.193E+01
DAV:   9    -0.725050456645E+03   -0.47322E+00   -0.62188E+00 18876   0.256E+01    0.118E+01
DAV:  10    -0.725287073840E+03   -0.23662E+00   -0.42787E+00 18456   0.190E+01    0.588E+00
DAV:  11    -0.725376422104E+03   -0.89348E-01   -0.18789E+00 16020   0.136E+01    0.348E+00
DAV:  12    -0.725379730845E+03   -0.33087E-02   -0.15543E+00 17160   0.109E+01    0.152E+00
DAV:  13    -0.725393627161E+03   -0.13896E-01   -0.31669E-01 15684   0.552E+00    0.917E-01
DAV:  14    -0.725404956259E+03   -0.11329E-01   -0.13746E-01 18408   0.158E+00    0.767E-01
DAV:  15    -0.725407830847E+03   -0.28746E-02   -0.34994E-02 18096   0.115E+00    0.428E-01
DAV:  16    -0.725408983026E+03   -0.11522E-02   -0.96258E-03 17688   0.825E-01    0.189E-01
DAV:  17    -0.725409188295E+03   -0.20527E-03   -0.57076E-03 15768   0.564E-01    0.144E-01
DAV:  18    -0.725409079873E+03    0.10842E-03   -0.21139E-03 18372   0.204E-01    0.911E-02
DAV:  19    -0.725408841408E+03    0.23846E-03   -0.49429E-04 17700   0.153E-01    0.421E-02
DAV:  20    -0.725408754612E+03    0.86796E-04   -0.12005E-04 14148   0.961E-02    0.207E-02
DAV:  21    -0.725408656347E+03    0.98266E-04   -0.31013E-05 10176   0.858E-02    0.155E-02
DAV:  22    -0.725408608988E+03    0.47359E-04   -0.39158E-05 10632   0.873E-02    0.126E-02
DAV:  23    -0.725408610129E+03   -0.11417E-05   -0.78202E-05 12840   0.654E-02
   1 F= -.72540861E+03 E0= -.72540861E+03  d E =-.680060E-11  mag=    12.0000

LuI2F, as DFT relaxed it:
Immm; a 4.226, b 4.266, c 14.474, α 90.0, β 90.0, γ 90.0
Lu 2b 0.500 0.000 0.000
I 4i 0.000 0.000 0.855
F 2c 0.500 0.500 0.000
Lu has 6 I/F at 2.13–2.98 Å.

The relaxation of LuI2F on the coarser k-mesh, printed by the script:
step  energy/eV  volume/Å³  force/(eV/Å)  pressure/GPa  cycles
   1  -98.65682    128.472        0.0706         0.708       9
   2  -98.65826    131.052        0.0714         0.371      14
   3  -98.66264    130.435        0.0035        -0.061      13
   4  -98.66263    130.443        0.0002        -0.025      14

VASP's OSZICAR for LuI2F, on the final 6×6×3 k-mesh:
       N       E                     dE             d eps       ncg     rms          rms(c)
DAV:   1    -0.986892637516E+02   -0.98689E+02   -0.90914E-01  3380   0.757E+00    0.176E+00
DAV:   2    -0.986712434303E+02    0.18020E-01   -0.90918E-02  4520   0.428E+00    0.121E+00
DAV:   3    -0.986719928440E+02   -0.74941E-03   -0.23780E-02  4404   0.140E+00    0.518E-01
DAV:   4    -0.986723168255E+02   -0.32398E-03   -0.53820E-03  4928   0.113E+00    0.170E-01
DAV:   5    -0.986722212742E+02    0.95551E-04   -0.99250E-04  4528   0.477E-01    0.622E-02
DAV:   6    -0.986722698777E+02   -0.48603E-04   -0.22580E-04  4640   0.186E-01    0.419E-02
DAV:   7    -0.986723203506E+02   -0.50473E-04   -0.59716E-05  4380   0.133E-01    0.119E-02
DAV:   8    -0.986723055670E+02    0.14784E-04   -0.86628E-06  3648   0.318E-02    0.554E-03
DAV:   9    -0.986723068837E+02   -0.13167E-05   -0.11739E-06  2228   0.112E-02    0.207E-03
DAV:  10    -0.986723059357E+02    0.94797E-06   -0.71966E-07  2136   0.593E-03
   1 F= -.98672306E+02 E0= -.98672306E+02  d E =-.100523E-14
